# More states and competing phases in DFT: CuBPbBr7

DFT here is VASP in r²SCAN+rVV10.

S75, as DFT relaxed it:
P-1; a 6.425, b 9.336, c 10.332, α 98.4, β 99.3, γ 109.0
Cu 2i 0.485 0.939 0.328
B 2i 0.221 0.437 0.253
Pb 2i 0.596 0.264 0.055
Br 2i 0.981 0.252 0.288
Br 2i 0.841 0.372 0.683
Br 2i 0.190 0.399 0.045
Br 2i 0.469 0.557 0.669
Br 2i 0.293 0.169 0.790
Br 2i 0.714 0.013 0.881
Br 2i 0.277 0.044 0.460
Cu has 4 Br at 2.38–2.51 Å; B has 4 Br at 2.00–2.09 Å; Pb has 7 Br at 2.91–3.38 Å.

The relaxation of S75 on the coarser k-mesh, printed by the script:
step   energy/eV  volume/Å³  force/(eV/Å)  pressure/GPa  cycles
   1  -342.44101     558.45        0.1988         0.751      20
   2  -342.44607    569.691         0.201         0.474      14
   3  -342.46899     567.21        0.0156         -0.01      14
   4  -342.46905    564.813        0.0086         0.041      13

VASP's OSZICAR for S75, on the final 4×3×3 k-mesh:
       N       E                     dE             d eps       ncg     rms          rms(c)
DAV:   1     0.175453859029E+04    0.17545E+04   -0.72017E+04  9016   0.172E+03
DAV:   2     0.698521428787E+02   -0.16847E+04   -0.15704E+04  9520   0.499E+02
DAV:   3    -0.341503572396E+03   -0.41136E+03   -0.39071E+03 13216   0.276E+02
DAV:   4    -0.380124034018E+03   -0.38620E+02   -0.37953E+02 13272   0.979E+01
DAV:   5    -0.381684283025E+03   -0.15602E+01   -0.15468E+01 13512   0.211E+01
DAV:   6    -0.381764212681E+03   -0.79930E-01   -0.79682E-01 12784   0.482E+00    0.166E+01
DAV:   7    -0.342816050778E+03    0.38948E+02   -0.37979E+01 11336   0.594E+01    0.198E+01
DAV:   8    -0.342882530980E+03   -0.66480E-01   -0.41159E+00 12256   0.140E+01    0.138E+01
DAV:   9    -0.342506159858E+03    0.37637E+00   -0.92394E-01 12136   0.139E+01    0.583E+00
DAV:  10    -0.342449434919E+03    0.56725E-01   -0.11831E+00 12704   0.549E+00    0.251E+00
DAV:  11    -0.342460899336E+03   -0.11464E-01   -0.23294E-01 13744   0.565E+00    0.102E+00
DAV:  12    -0.342463916511E+03   -0.30172E-02   -0.76641E-02 11584   0.182E+00    0.610E-01
DAV:  13    -0.342466356838E+03   -0.24403E-02   -0.24012E-02 13928   0.161E+00    0.330E-01
DAV:  14    -0.342468825569E+03   -0.24687E-02   -0.55955E-03 12040   0.804E-01    0.194E-01
DAV:  15    -0.342469429700E+03   -0.60413E-03   -0.30214E-03 12376   0.301E-01    0.609E-02
DAV:  16    -0.342469546913E+03   -0.11721E-03   -0.29774E-04 11488   0.107E-01    0.379E-02
DAV:  17    -0.342469592643E+03   -0.45731E-04   -0.90295E-05 11616   0.605E-02    0.257E-02
DAV:  18    -0.342469598818E+03   -0.61752E-05   -0.31637E-05  9080   0.668E-02    0.113E-02
DAV:  19    -0.342469606359E+03   -0.75406E-05   -0.12125E-05  5368   0.259E-02    0.511E-03
DAV:  20    -0.342469607357E+03   -0.99845E-06   -0.50079E-06  4872   0.257E-02
   1 F= -.34246961E+03 E0= -.34246961E+03  d E =-.306240E-52  mag=     2.0000

S49, as DFT relaxed it:
P1; a 4.178, b 6.107, c 24.374, α 88.4, β 87.2, γ 83.8
Cu 0.768 0.635 0.504
Cu 0.268 0.136 0.504
B 0.570 0.545 0.268
B 0.063 0.757 0.738
Pb 0.681 0.946 0.058
Pb 0.141 0.446 0.935
Br 0.154 0.874 0.806
Br 0.216 0.464 0.719
Br 0.814 0.940 0.687
Br 0.671 0.369 0.858
Br 0.844 0.318 0.565
Br 0.315 0.806 0.291
Br 0.663 0.492 0.193
Br 0.734 0.332 0.321
Br 0.154 0.001 0.137
Br 0.612 0.431 0.037
Br 0.694 0.955 0.443
Br 0.341 0.816 0.563
Br 0.197 0.457 0.445
Br 0.215 0.963 0.957
Cu has 4 Br at 2.40–2.44 Å; B has 3 Br at 1.89–1.91 Å; Pb has 6 Br at 2.84–3.27 Å.

The relaxation of S49 on the coarser k-mesh, printed by the script:
step   energy/eV  volume/Å³  force/(eV/Å)  pressure/GPa  cycles
   1  -342.39405    611.824        0.1915          0.55      22
   2  -342.39655    624.131        0.1942         0.354      14
   3  -342.41733    618.631        0.0223         0.027      15
   4  -342.41833    617.289          0.01         0.022      12

VASP's OSZICAR for S49, on the final 6×4×1 k-mesh:
       N       E                     dE             d eps       ncg     rms          rms(c)
DAV:   1     0.172708692566E+04    0.17271E+04   -0.71013E+04  6440   0.168E+03
DAV:   2     0.702283149255E+02   -0.16569E+04   -0.15435E+04  6928   0.477E+02
DAV:   3    -0.340665039554E+03   -0.41089E+03   -0.39116E+03  9808   0.271E+02
DAV:   4    -0.379834842464E+03   -0.39170E+02   -0.38469E+02  9912   0.968E+01
DAV:   5    -0.381314828555E+03   -0.14800E+01   -0.14676E+01  9824   0.200E+01
DAV:   6    -0.381398182650E+03   -0.83354E-01   -0.83038E-01  9544   0.480E+00    0.162E+01
DAV:   7    -0.342737431948E+03    0.38661E+02   -0.37458E+01  8432   0.501E+01    0.184E+01
DAV:   8    -0.342766866874E+03   -0.29435E-01   -0.29058E+00  9072   0.932E+00    0.143E+01
DAV:   9    -0.342402462879E+03    0.36440E+00   -0.10941E+00  8848   0.102E+01    0.591E+00
DAV:  10    -0.342375943121E+03    0.26520E-01   -0.73791E-01  9568   0.419E+00    0.240E+00
DAV:  11    -0.342411282580E+03   -0.35339E-01   -0.17869E-01 10096   0.441E+00    0.883E-01
DAV:  12    -0.342402324020E+03    0.89586E-02   -0.58972E-02  9216   0.227E+00    0.516E-01
DAV:  13    -0.342405663366E+03   -0.33393E-02   -0.22034E-02  9920   0.105E+00    0.377E-01
DAV:  14    -0.342406735291E+03   -0.10719E-02   -0.46331E-03  8264   0.795E-01    0.134E-01
DAV:  15    -0.342407107270E+03   -0.37198E-03   -0.20721E-03  9296   0.208E-01    0.575E-02
DAV:  16    -0.342407093560E+03    0.13710E-04   -0.36645E-04  9464   0.117E-01    0.441E-02
DAV:  17    -0.342407027120E+03    0.66440E-04   -0.22441E-04  9160   0.918E-02    0.183E-02
DAV:  18    -0.342407004234E+03    0.22886E-04   -0.83647E-05  8072   0.484E-02    0.137E-02
DAV:  19    -0.342406985370E+03    0.18863E-04   -0.50499E-05  8280   0.524E-02    0.124E-02
DAV:  20    -0.342406983098E+03    0.22728E-05   -0.36999E-05  7480   0.261E-02
   1 F= -.34240698E+03 E0= -.34240698E+03  d E =-.364958E-21  mag=     2.0000

CuPbBr4, as DFT relaxed it:
P21/c; a 9.503, b 4.249, c 17.592, α 90.0, β 100.2, γ 90.0
Cu 4e 0.429 0.311 0.074
Pb 4e 0.784 0.159 0.757
Br 4e 0.516 0.911 0.170
Br 4e 0.197 0.337 0.113
Br 4e 0.654 0.315 0.029
Br 4e 0.089 0.159 0.834
Cu has 4 Br at 2.41–2.44 Å; Pb has 7 Br at 2.98–3.33 Å.

The relaxation of CuPbBr4 on the coarser k-mesh, printed by the script:
step   energy/eV  volume/Å³  force/(eV/Å)  pressure/GPa  cycles
   1  -490.74458    686.873        0.1729         0.863      22
   2  -490.76013    700.686         0.167         0.539      15
   3  -490.79111    701.738        0.0294         0.015      16
   4  -490.79229    699.187        0.0116         0.019      13

VASP's OSZICAR for CuPbBr4, on the final 6×3×2 k-mesh:
       N       E                     dE             d eps       ncg     rms          rms(c)
DAV:   1     0.293010015475E+04    0.29301E+04   -0.10203E+05 10972   0.195E+03
DAV:   2     0.263362629845E+03   -0.26667E+04   -0.24993E+04 11000   0.618E+02
DAV:   3    -0.424265487030E+03   -0.68763E+03   -0.64344E+03 13568   0.349E+02
DAV:   4    -0.539453555451E+03   -0.11519E+03   -0.11138E+03 15392   0.173E+02
DAV:   5    -0.546985049528E+03   -0.75315E+01   -0.74213E+01 15344   0.507E+01
DAV:   6    -0.547347939490E+03   -0.36289E+00   -0.36085E+00 14912   0.959E+00    0.224E+01
DAV:   7    -0.490778822915E+03    0.56569E+02   -0.69117E+01 12056   0.741E+01    0.286E+01
DAV:   8    -0.491363396318E+03   -0.58457E+00   -0.10453E+01 14112   0.186E+01    0.198E+01
DAV:   9    -0.490879607575E+03    0.48379E+00   -0.13229E+00 12960   0.147E+01    0.100E+01
DAV:  10    -0.490816254786E+03    0.63353E-01   -0.18747E+00 14088   0.532E+00    0.535E+00
DAV:  11    -0.490769888096E+03    0.46367E-01   -0.39804E-01 14664   0.741E+00    0.246E+00
DAV:  12    -0.490807884142E+03   -0.37996E-01   -0.20668E-01 13552   0.226E+00    0.137E+00
DAV:  13    -0.490806268076E+03    0.16161E-02   -0.25184E-02 13128   0.210E+00    0.517E-01
DAV:  14    -0.490812001196E+03   -0.57331E-02   -0.13005E-02 12544   0.885E-01    0.312E-01
DAV:  15    -0.490813033064E+03   -0.10319E-02   -0.49925E-03 14160   0.278E-01    0.126E-01
DAV:  16    -0.490813330563E+03   -0.29750E-03   -0.57642E-04 14352   0.143E-01    0.799E-02
DAV:  17    -0.490813413793E+03   -0.83231E-04   -0.13153E-04 11008   0.704E-02    0.529E-02
DAV:  18    -0.490813493504E+03   -0.79710E-04   -0.24126E-04 11816   0.605E-02    0.146E-02
DAV:  19    -0.490813494465E+03   -0.96103E-06   -0.39768E-05  9616   0.483E-02
   1 F= -.49081349E+03 E0= -.49081349E+03  d E =-.175082E-20  mag=     4.0000

CuBPbBr6, as DFT relaxed it:
P1; a 4.093, b 10.619, c 12.175, α 92.0, β 94.1, γ 90.1
Cu 0.564 0.913 0.560
Cu 0.037 0.856 0.434
B 0.042 0.017 0.051
B 0.560 0.512 0.943
Pb 0.558 0.575 0.508
Pb 0.057 0.191 0.489
Br 0.609 0.649 0.848
Br 0.047 0.165 0.144
Br 0.669 0.346 0.896
Br 0.902 0.861 0.102
Br 0.590 0.119 0.657
Br 0.523 0.965 0.365
Br 0.085 0.421 0.630
Br 0.531 0.346 0.365
Br 0.399 0.543 0.084
Br 0.182 0.026 0.906
Br 0.079 0.804 0.632
Br 0.022 0.648 0.340
Cu has 4 Br at 2.45–2.52 Å; B has 3 Br at 1.89–1.91 Å; Pb has 7 Br at 2.93–3.49 Å.

The relaxation of CuBPbBr6 on the coarser k-mesh, printed by the script:
step   energy/eV  volume/Å³  force/(eV/Å)  pressure/GPa  cycles
   1  -315.48515    523.174         0.198         0.384       9
   2  -315.47948      533.7         0.197          0.12      13
   3  -315.53048    524.516        0.0748         0.159      13
   4  -315.53407    526.904        0.0432         0.005      14
   5  -315.53159      528.2        0.0703        -0.067      12
   6  -315.53484    527.037        0.0393         -0.01      18
   7  -315.53523    526.174        0.0215         0.034      15
   8  -315.53545    526.607        0.0077           0.1      15
   9  -315.53132    531.252        0.0475        -0.117      14
  10  -315.53512    528.093        0.0111         -0.04      17
  11  -315.53536    527.539        0.0054         0.002      16

VASP's OSZICAR for CuBPbBr6, on the final 6×2×2 k-mesh:
       N       E                     dE             d eps       ncg     rms          rms(c)
DAV:   1    -0.315724561803E+03   -0.31572E+03   -0.33312E+00  3824   0.138E+01    0.495E+00
DAV:   2    -0.315561401191E+03    0.16316E+00   -0.20421E+00  4168   0.212E+01    0.268E+00
DAV:   3    -0.315539688460E+03    0.21713E-01   -0.28009E-01  4464   0.484E+00    0.667E-01
DAV:   4    -0.315542716020E+03   -0.30276E-02   -0.49058E-02  5024   0.112E+00    0.323E-01
DAV:   5    -0.315543306886E+03   -0.59087E-03   -0.62365E-03  5024   0.622E-01    0.125E-01
DAV:   6    -0.315543459756E+03   -0.15287E-03   -0.12081E-03  4352   0.402E-01    0.751E-02
DAV:   7    -0.315543537178E+03   -0.77422E-04   -0.47268E-04  5072   0.185E-01    0.393E-02
DAV:   8    -0.315543520739E+03    0.16438E-04   -0.12290E-04  3512   0.122E-01    0.118E-02
DAV:   9    -0.315543526486E+03   -0.57467E-05   -0.48574E-05  4144   0.348E-02    0.728E-03
DAV:  10    -0.315543527017E+03   -0.53149E-06   -0.27586E-06  2072   0.198E-02
   1 F= -.31554353E+03 E0= -.31554353E+03  d E =-.316625E-55

CuPbBr3, as DFT relaxed it:
Pnma; a 12.633, b 4.103, c 10.387, α 90.0, β 90.0, γ 90.0
Cu 4c 0.468 0.750 0.751
Pb 4c 0.784 0.750 0.042
Br 4c 0.841 0.250 0.253
Br 4c 0.082 0.750 0.129
Br 4c 0.612 0.250 0.041
Cu has 4 Br at 2.38–2.49 Å; Pb has 7 Br at 2.99–3.39 Å.

The relaxation of CuPbBr3 on the coarser k-mesh, printed by the script:
step   energy/eV  volume/Å³  force/(eV/Å)  pressure/GPa  cycles
   1  -436.11234    530.943        0.2633         0.407      10
   2  -436.12386    541.616         0.259        -0.052      11
   3  -436.18041    539.382        0.0156        -0.071      19
   4  -436.18079    537.522        0.0082         0.049      17
   5  -436.18108    538.391        0.0031        -0.002      18

VASP's OSZICAR for CuPbBr3, on the final 6×3×2 k-mesh:
       N       E                     dE             d eps       ncg     rms          rms(c)
DAV:   1    -0.436427111217E+03   -0.43643E+03   -0.42433E+00  4672   0.136E+01    0.568E+00
DAV:   2    -0.436248431229E+03    0.17868E+00   -0.30376E+00  5160   0.192E+01    0.348E+00
DAV:   3    -0.436197641751E+03    0.50789E-01   -0.32396E-01  5384   0.554E+00    0.935E-01
DAV:   4    -0.436197243014E+03    0.39874E-03   -0.75738E-02  6072   0.113E+00    0.329E-01
DAV:   5    -0.436197727628E+03   -0.48461E-03   -0.91499E-03  5936   0.484E-01    0.132E-01
DAV:   6    -0.436198027489E+03   -0.29986E-03   -0.18476E-03  5104   0.377E-01    0.839E-02
DAV:   7    -0.436198024702E+03    0.27864E-05   -0.74394E-04  5888   0.172E-01    0.296E-02
DAV:   8    -0.436198032595E+03   -0.78929E-05   -0.13181E-04  4088   0.873E-02    0.206E-02
DAV:   9    -0.436198033807E+03   -0.12114E-05   -0.33479E-05  3840   0.279E-02
   1 F= -.43619803E+03 E0= -.43619803E+03  d E =-.237711E-30

Cu2PbBr6, as DFT relaxed it:
P-1; a 4.106, b 8.624, c 14.723, α 102.9, β 93.0, γ 90.4
Cu 2i 0.617 0.464 0.238
Cu 2i 0.786 0.845 0.924
Pb 2i 0.239 0.764 0.433
Br 2i 0.184 0.868 0.054
Br 2i 0.695 0.749 0.267
Br 2i 0.229 0.104 0.419
Br 2i 0.631 0.177 0.201
Br 2i 0.225 0.445 0.108
Br 2i 0.748 0.470 0.399
Cu has 4 Br at 2.39–2.43 Å; Pb has 8 Br at 2.98–3.53 Å.

The relaxation of Cu2PbBr6 on the coarser k-mesh, printed by the script:
step   energy/eV  volume/Å³  force/(eV/Å)  pressure/GPa  cycles
   1  -321.02354    495.594        0.1343         0.754      21
   2  -321.03471    505.559        0.1337         0.447      18
   3  -321.05405    505.552        0.0373         0.036      15
   4   -321.0546    505.121        0.0129         0.094      13
   5  -321.05404    507.588        0.0299        -0.006      15
   6  -321.05475    507.261        0.0061        -0.017      15

VASP's OSZICAR for Cu2PbBr6, on the final 6×3×2 k-mesh:
       N       E                     dE             d eps       ncg     rms          rms(c)
DAV:   1     0.187054127604E+04    0.18705E+04   -0.74592E+04  9961   0.184E+03
DAV:   2     0.968025420100E+02   -0.17737E+04   -0.16585E+04 10415   0.560E+02
DAV:   3    -0.315842891964E+03   -0.41265E+03   -0.39023E+03 13043   0.297E+02
DAV:   4    -0.361601627646E+03   -0.45759E+02   -0.44954E+02 13840   0.119E+02
DAV:   5    -0.363765361015E+03   -0.21637E+01   -0.21502E+01 14120   0.267E+01
DAV:   6    -0.363884383967E+03   -0.11902E+00   -0.11877E+00 13112   0.637E+00    0.222E+01
DAV:   7    -0.320851206368E+03    0.43033E+02   -0.65003E+01 10496   0.790E+01    0.272E+01
DAV:   8    -0.321375579442E+03   -0.52437E+00   -0.83655E+00 12664   0.203E+01    0.193E+01
DAV:   9    -0.321104366493E+03    0.27121E+00   -0.11637E+00 11680   0.151E+01    0.938E+00
DAV:  10    -0.321077348437E+03    0.27018E-01   -0.11965E+00 13120   0.502E+00    0.454E+00
DAV:  11    -0.321054158240E+03    0.23190E-01   -0.31764E-01 14120   0.793E+00    0.150E+00
DAV:  12    -0.321068058080E+03   -0.13900E-01   -0.11506E-01 11312   0.285E+00    0.971E-01
DAV:  13    -0.321067673012E+03    0.38507E-03   -0.23938E-02 13824   0.153E+00    0.596E-01
DAV:  14    -0.321070936013E+03   -0.32630E-02   -0.83924E-03 11248   0.859E-01    0.293E-01
DAV:  15    -0.321071720579E+03   -0.78457E-03   -0.31143E-03 13296   0.306E-01    0.117E-01
DAV:  16    -0.321071873831E+03   -0.15325E-03   -0.45499E-04 12000   0.158E-01    0.498E-02
DAV:  17    -0.321071896319E+03   -0.22487E-04   -0.72697E-05 10688   0.834E-02    0.306E-02
DAV:  18    -0.321071912443E+03   -0.16124E-04   -0.41979E-05 10072   0.346E-02    0.179E-02
DAV:  19    -0.321071920010E+03   -0.75665E-05   -0.25940E-05  8936   0.426E-02    0.129E-02
DAV:  20    -0.321071924319E+03   -0.43099E-05   -0.80985E-06  5240   0.229E-02
   1 F= -.32107192E+03 E0= -.32107192E+03  d E =-.340390E-16  mag=     4.0000

B2PbBr8, as DFT relaxed it:
P1; a 6.483, b 9.145, c 12.858, α 104.1, β 102.3, γ 105.6
B 0.067 0.741 0.578
B 0.906 0.258 0.421
B 0.408 0.700 0.173
B 0.566 0.300 0.827
Pb 0.905 0.771 0.027
Pb 0.070 0.229 0.973
Br 0.145 0.934 0.900
Br 0.829 0.065 0.099
Br 0.212 0.628 0.658
Br 0.761 0.371 0.341
Br 0.644 0.366 0.998
Br 0.330 0.634 0.001
Br 0.227 0.524 0.218
Br 0.746 0.477 0.782
Br 0.775 0.740 0.581
Br 0.198 0.260 0.418
Br 0.216 0.854 0.495
Br 0.757 0.146 0.505
Br 0.651 0.098 0.777
Br 0.324 0.902 0.222
Br 0.735 0.751 0.245
Br 0.239 0.248 0.754
B has 3 or 4 Br at 1.90–2.06 Å; Pb has 6 Br at 2.83–3.37 Å.

The relaxation of B2PbBr8 on the coarser k-mesh, printed by the script:
step   energy/eV  volume/Å³  force/(eV/Å)  pressure/GPa  cycles
   1  -364.22375     666.64        0.2101         0.709       8
   2  -364.23279    680.056        0.2127         0.484      10
   3  -364.25455    679.941        0.0117         0.023       9

VASP's OSZICAR for B2PbBr8, on the final 4×3×2 k-mesh:
       N       E                     dE             d eps       ncg     rms          rms(c)
DAV:   1    -0.364328849468E+03   -0.36433E+03   -0.28530E+00  3352   0.942E+00    0.117E+00
DAV:   2    -0.364283494176E+03    0.45355E-01   -0.30862E-01  4760   0.377E+00    0.595E-01
DAV:   3    -0.364279820289E+03    0.36739E-02   -0.68405E-02  4328   0.990E-01    0.227E-01
DAV:   4    -0.364280814336E+03   -0.99405E-03   -0.10078E-02  4504   0.470E-01    0.138E-01
DAV:   5    -0.364281196462E+03   -0.38213E-03   -0.17398E-03  4048   0.196E-01    0.387E-02
DAV:   6    -0.364281183295E+03    0.13167E-04   -0.28422E-04  4504   0.785E-02    0.216E-02
DAV:   7    -0.364281175780E+03    0.75146E-05   -0.59563E-05  3872   0.297E-02    0.575E-03
DAV:   8    -0.364281175968E+03   -0.18717E-06   -0.38653E-06  2360   0.130E-02
   1 F= -.36428118E+03 E0= -.36428118E+03  d E =-.359547E-99

CuB2Br8, as DFT relaxed it:
P1; a 6.969, b 7.380, c 13.527, α 77.6, β 76.4, γ 88.6
Cu 0.490 0.729 0.104
Cu 0.988 0.722 0.102
B 0.622 0.072 0.303
B 0.352 0.917 0.721
B 0.853 0.380 0.904
B 0.124 0.536 0.486
Br 0.078 0.422 0.953
Br 0.889 0.344 0.766
Br 0.279 0.905 0.002
Br 0.536 0.723 0.733
Br 0.939 0.730 0.473
Br 0.691 0.581 0.220
Br 0.383 0.591 0.494
Br 0.199 0.548 0.204
Br 0.396 0.029 0.254
Br 0.092 0.862 0.713
Br 0.787 0.871 0.986
Br 0.045 0.288 0.492
Br 0.880 0.082 0.215
Br 0.594 0.369 0.992
Br 0.587 0.108 0.440
Br 0.430 0.165 0.714
Cu has 4 Br at 2.40–2.42 Å; B has 3 Br at 1.89–1.90 Å.

The relaxation of CuB2Br8 on the coarser k-mesh, printed by the script:
step   energy/eV  volume/Å³  force/(eV/Å)  pressure/GPa  cycles
   1  -270.37589      656.5         0.139         0.415      21
   2  -270.37453    669.708        0.1343         0.231      14
   3   -270.3918    659.982        0.0119        -0.002      14

VASP's OSZICAR for CuB2Br8, on the final 4×3×2 k-mesh:
       N       E                     dE             d eps       ncg     rms          rms(c)
DAV:   1     0.965904143468E+03    0.96590E+03   -0.64507E+04  5600   0.142E+03
DAV:   2    -0.145621254923E+03   -0.11115E+04   -0.10357E+04  7908   0.305E+02
DAV:   3    -0.297232058603E+03   -0.15161E+03   -0.14816E+03  7488   0.138E+02
DAV:   4    -0.306257583572E+03   -0.90255E+01   -0.89711E+01  8944   0.403E+01
DAV:   5    -0.306435971938E+03   -0.17839E+00   -0.17780E+00  7608   0.559E+00
DAV:   6    -0.306444745743E+03   -0.87738E-02   -0.87661E-02  9256   0.114E+00    0.169E+01
DAV:   7    -0.270676064848E+03    0.35769E+02   -0.37692E+01  8352   0.383E+01    0.188E+01
DAV:   8    -0.270636465762E+03    0.39599E-01   -0.16192E+00  7224   0.753E+00    0.144E+01
DAV:   9    -0.270410820989E+03    0.22564E+00   -0.13371E+00  7544   0.122E+01    0.476E+00
DAV:  10    -0.270398533908E+03    0.12287E-01   -0.40048E-01  8872   0.488E+00    0.176E+00
DAV:  11    -0.270429600958E+03   -0.31067E-01   -0.11999E-01  9724   0.315E+00    0.779E-01
DAV:  12    -0.270427362801E+03    0.22382E-02   -0.31568E-02  8456   0.228E+00    0.501E-01
DAV:  13    -0.270432375656E+03   -0.50129E-02   -0.12731E-02  7652   0.444E-01    0.346E-01
DAV:  14    -0.270433642346E+03   -0.12667E-02   -0.33739E-03  7680   0.762E-01    0.821E-02
DAV:  15    -0.270433941024E+03   -0.29868E-03   -0.90126E-04  7816   0.153E-01    0.502E-02
DAV:  16    -0.270433948839E+03   -0.78152E-05   -0.74189E-05  7496   0.412E-02    0.361E-02
DAV:  17    -0.270433953139E+03   -0.42995E-05   -0.18276E-04  7264   0.103E-01    0.199E-02
DAV:  18    -0.270433951734E+03    0.14042E-05   -0.48446E-05  7336   0.409E-02
   1 F= -.27043395E+03 E0= -.27043395E+03  d E =-.421738E-21  mag=     2.0000
